# A search for hops corrected by DFT for S62: CsRbZn3AuH9

Its self-consistent runs
| Program | Functional | Cutoff (eV) | Cell | Å³/atom | k-points | Energy (eV) | Pressure (GPa) | Largest force (eV/Å) |
| --- | --- | --- | --- | --- | --- | --- | --- | --- |
| VASP | r2scan+rvv10 (charge -1) | 600 | Cs4Rb3Au4Zn12H36 | 16.479 | 6 | −579.45005 | 0.671 | 0.4726 |
| VASP | r2scan+rvv10 (charge -1) | 600 | Cs4Rb3Au4Zn12H36 | 16.479 | 6 | −579.56799 | 0.601 | 0.3091 |
| VASP | r2scan+rvv10 (charge -1) | 600 | Cs4Rb3Au4Zn12H36 | 16.479 | 6 | −579.61555 | 0.546 | 0.0671 |
| VASP | r2scan+rvv10 (charge -1) | 600 | Cs4Rb3Au4Zn12H36 | 16.479 | 6 | −579.35725 | 0.730 | 0.5151 |
| VASP | r2scan+rvv10 (charge -1) | 600 | Cs4Rb3Au4Zn12H36 | 16.479 | 6 | −579.44880 | 0.493 | 0.4142 |
| VASP | r2scan+rvv10 (charge -1) | 600 | Cs4Rb3Au4Zn12H36 | 16.479 | 6 | −579.51976 | 0.559 | 0.2107 |
| VASP | r2scan+rvv10 (charge -1) | 600 | Cs4Rb3Au4Zn12H36 | 16.479 | 6 | −578.54744 | 0.756 | 0.7344 |
| VASP | r2scan+rvv10 (charge -1) | 600 | Cs4Rb3Au4Zn12H36 | 16.479 | 6 | −578.79284 | 0.638 | 0.6899 |
| VASP | r2scan+rvv10 (charge -1) | 600 | Cs4Rb3Au4Zn12H36 | 16.479 | 6 | −578.81267 | 0.681 | 0.3419 |
| VASP | r2scan+rvv10 (charge -1) | 600 | Cs4Rb3Au4Zn12H36 | 16.479 | 6 | −578.82557 | 0.682 | 0.2993 |
| VASP | r2scan+rvv10 (charge -1) | 600 | Cs4Rb3Au4Zn12H36 | 16.479 | 6 | −578.81225 | 0.657 | 0.2474 |
| VASP | r2scan+rvv10 (charge -1) | 600 | Cs4Rb3Au4Zn12H36 | 16.479 | 6 | −579.05997 | 0.827 | 0.5596 |
| VASP | r2scan+rvv10 (charge -1) | 600 | Cs4Rb3Au4Zn12H36 | 16.479 | 6 | −579.19907 | 0.553 | 0.4649 |
| VASP | r2scan+rvv10 (charge -1) | 600 | Cs4Rb3Au4Zn12H36 | 16.479 | 6 | −579.22077 | 0.680 | 0.4361 |
| VASP | r2scan+rvv10 (charge -1) | 600 | Cs4Rb3Au4Zn12H36 | 16.479 | 6 | −579.22805 | 0.874 | 0.5682 |
| VASP | r2scan+rvv10 (charge -1) | 600 | Cs4Rb3Au4Zn12H36 | 16.479 | 6 | −578.68000 | 0.741 | 0.6932 |
| VASP | r2scan+rvv10 (charge -1) | 600 | Cs4Rb3Au4Zn12H36 | 16.479 | 6 | −578.91602 | 0.709 | 0.2329 |
| VASP | r2scan+rvv10 (charge -1) | 600 | Cs4Rb3Au4Zn12H36 | 16.479 | 6 | −578.94488 | 0.752 | 0.3739 |
| VASP | r2scan+rvv10 (charge -1) | 600 | Cs4Rb3Au4Zn12H36 | 16.479 | 6 | −578.90712 | 0.666 | 0.8481 |
| VASP | r2scan+rvv10 (charge -1) | 600 | Cs4Rb3Au4Zn12H36 | 16.479 | 6 | −578.93014 | 0.717 | 0.4154 |
| VASP | r2scan+rvv10 (charge -1) | 600 | Cs4Rb3Au4Zn12H36 | 16.479 | 6 | −578.94482 | 0.717 | 0.4054 |
